# Inelastic neutron scattering: NaZn2AsSe, polymorph F3-6

The nominal charges in NaZn2AsSe are Na +1, Zn +2, As -3 and Se -2.

Inelastic neutron scattering of polymorph F3-6: peaks of a powder's coherent one-phonon spectrum at 20 K, from the learned potential's phonons, averaged over Q from 2 to 10 1/Å
A peak is a bin, 0.47 meV wide, that stands over three combined standard errors above the dip between it and any higher one. The search starts after the first bin that lies wholly above 0.1 THz, and at most the ten highest are listed.
| Energy (meV) | THz | S (fm² per meV and atom) | Standard error of S over ten batches of directions |
| --- | --- | --- | --- |
| 5.4 | 1.31 | 0.2757 | ±0.0135 |
| 7.3 | 1.76 | 0.3080 | ±0.0109 |
| 9.2 | 2.22 | 0.2596 | ±0.0126 |
| 12.5 | 3.02 | 0.1863 | ±0.0032 |
| 14.8 | 3.59 | 0.1462 | ±0.0031 |
| 16.7 | 4.04 | 0.2162 | ±0.0046 |
| 18.6 | 4.50 | 0.1923 | ±0.0045 |
| 19.5 | 4.72 | 0.1840 | ±0.0033 |
| 21.4 | 5.18 | 0.1299 | ±0.0031 |
| 22.4 | 5.41 | 0.0932 | ±0.0023 |

Limits and warnings
The bars cover the sampling alone. Incoherent scattering, absorption, scattering by several phonons and the modes' widths are left out, as is which Q and E an instrument can reach.
For Se in F3-6 43% of the rms force isn't harmonic at 600 K, so that element's motion is rough from there.
No separate long-range electric term is added to the phonons, so the splitting of longitudinal from transverse optical modes is missing at Γ and rough near it.

Wall time and hardware
The phonons, the pair distributions and the neutron spectra together, in the learned potential, for F3-6 (20 atoms in the cell): 9 s on one H100 and 20 CPU cores, both shared with up to five other calculations.
